# Phonons of Rb2XeF8 in DFT: RbXeF3

Calculated with VASP (r²SCAN+rVV10) and phonopy.

## The displacements

| Run | Atom | Displacement (Å) | Energy above the undisplaced cell (meV) | Restoring force over displacement (eV/Å²) | Electronic steps |
| --- | --- | --- | --- | --- | --- |
| 1 | Xe 1 | −0.0072 −0.0146 −0.0116 | 8.93 | 39.453 | 14 |
| 2 | Rb 9 | −0.0105 0.0000 −0.0170 | 1.15 | 1.378 | 14 |
| 3 | Rb 9 | 0.0000 −0.0200 −0.0000 | 1.82 | 4.698 | 13 |
| 4 | F 25 | −0.0105 0.0000 −0.0170 | 2.59 | 9.052 | 13 |
| 5 | F 25 | 0.0105 0.0000 −0.0170 | 1.53 | 3.230 | 14 |
| 6 | F 25 | 0.0000 −0.0200 −0.0000 | 2.12 | 6.900 | 14 |
| 7 | F 41 | −0.0105 0.0000 −0.0170 | 1.99 | 5.550 | 12 |
| 8 | F 41 | 0.0000 −0.0200 −0.0000 | 2.30 | 7.456 | 13 |
| 9 | F 49 | −0.0072 −0.0146 −0.0116 | 2.76 | 9.631 | 13 |
| 10 | F 49 | 0.0105 0.0000 −0.0170 | −0.02 | 2.872 | 13 |
| 11 | Xe 1 | 0.0072 0.0146 0.0116 | 8.58 | 39.524 | 14 |
| 12 | Rb 9 | 0.0105 0.0000 0.0170 | 1.13 | 1.377 | 13 |
| 13 | Rb 9 | 0.0000 0.0200 0.0000 | 1.78 | 4.643 | 13 |
| 14 | F 25 | 0.0105 0.0000 0.0170 | 2.66 | 8.486 | 14 |
| 15 | F 25 | −0.0105 0.0000 0.0170 | 1.48 | 3.189 | 29 |
| 16 | F 25 | 0.0000 0.0200 0.0000 | 2.33 | 6.681 | 13 |
| 17 | F 41 | 0.0105 0.0000 0.0170 | 1.99 | 5.775 | 13 |
| 18 | F 41 | 0.0000 0.0200 0.0000 | 2.30 | 6.896 | 13 |
| 19 | F 49 | 0.0072 0.0146 0.0116 | 2.90 | 9.995 | 13 |
| 20 | F 49 | −0.0105 0.0000 0.0170 | 0.30 | 2.879 | 12 |

## The run that the report quotes

```
DAV:   8    -0.767675236440E+03   -0.25094E-04   -0.91689E-04  1416   0.119E-01    0.203E+00
DAV:   9    -0.767675101682E+03    0.13476E-03   -0.60605E-04  1504   0.100E-01    0.113E+00
DAV:  10    -0.767675068428E+03    0.33254E-04   -0.11505E-04  1376   0.485E-02    0.740E-01
DAV:  11    -0.767675048503E+03    0.19924E-04   -0.42224E-05  1208   0.281E-02    0.447E-01
DAV:  12    -0.767675033289E+03    0.15214E-04   -0.70509E-05  1328   0.377E-02    0.160E-01
DAV:  13    -0.767675036300E+03   -0.30104E-05   -0.10376E-05   680   0.115E-02    0.961E-02
DAV:  14    -0.767675035354E+03    0.94575E-06   -0.17445E-06   480   0.567E-03
   1 F= -.76767504E+03 E0= -.76767504E+03  d E =-.121821E-24
```

```
  FREE ENERGIE OF THE ION-ELECTRON SYSTEM (eV)
  ---------------------------------------------------
  free  energy   TOTEN  =      -767.67503535 eV

  energy  without entropy=     -767.67503535  energy(sigma->0) =     -767.67503535
 POSITION                                       TOTAL-FORCE (eV/Angst)
 -----------------------------------------------------------------------------------
      1.27472    -10.93351    -16.94310         0.092166      0.102006      0.090305
      1.27472    -10.93351    -12.10938        -0.006185     -0.006050     -0.004114
      1.27472    -10.93351     -7.27565        -0.003121     -0.002667      0.000818
      1.27472    -10.93351     -2.44193        -0.000023      0.000461      0.002748
     -1.71747     -4.85456    -14.52624        -0.006238     -0.009671     -0.001409
     -1.71747     -4.85456     -9.69252        -0.004803     -0.008793     -0.002430
     -1.71747     -4.85456     -4.85879        -0.007445     -0.009707     -0.003824
      4.26690     -4.85456     -9.69252        -0.011010     -0.016640     -0.005793
     -1.71747     -7.30334    -14.52624         0.000817      0.000358     -0.000559
     -1.71747     -7.30334     -9.69252        -0.002502      0.001343      0.000827
     -1.71747     -7.30334     -4.85879        -0.004491      0.003894     -0.001925
      4.26690     -7.30334     -9.69252         0.000860     -0.000413      0.001844
      1.27472     -1.22439     -2.44193        -0.005831      0.013274     -0.009962
      1.27472     -1.22439    -16.94310         0.032272      0.046577      0.038144
      1.27472     -1.22439    -12.10938        -0.010729      0.012952     -0.007065
      1.27472     -1.22439     -7.27565        -0.011233      0.010993     -0.003111
      0.00000    -10.30985    -14.15707         0.001885      0.007374     -0.013821
      0.00000    -10.30985     -9.32335        -0.002293      0.001699     -0.000186
      0.00000    -10.30985     -4.48962        -0.000238      0.006087     -0.003423
      0.00000    -10.30985    -18.99080         0.026241      0.050756      0.030455
     -2.99218     -4.23090    -11.74021         0.001518     -0.007989      0.001094
     -2.99218     -4.23090     -6.90648         0.000934     -0.007841      0.002591
      2.99218     -4.23090    -11.74021        -0.001520     -0.008586     -0.000862
      2.99218     -4.23090     -6.90648        -0.001385     -0.012065      0.004491
     -1.56948      0.00000     -9.54795         0.001805      0.002777     -0.008486
     -1.56948      0.00000     -4.71422        -0.001844      0.001673     -0.012479
      4.41489      0.00000     -9.54795         0.112718      0.051476      0.095148
     -1.56948      0.00000    -14.38167         0.005804      0.004396     -0.009639
      1.42271     -6.07895    -16.79853         0.003613     -0.005273     -0.007066
      1.42271     -6.07895    -11.96481         0.001539     -0.000932     -0.008644
      1.42271     -6.07895     -7.13108         0.004751     -0.001722     -0.005975
     -4.56166     -6.07895    -11.96481         0.006237     -0.002247     -0.005745
     -2.99218     -7.92700     -6.90648        -0.003038     -0.009614     -0.004397
      2.99218     -7.92700    -11.74021         0.000028     -0.002992     -0.002520
      2.99218     -7.92700     -6.90648         0.002590     -0.005334     -0.002448
     -2.99218     -7.92700    -11.74021        -0.000050     -0.003634     -0.000557
      0.00000     -1.84805    -14.15707         0.001874      0.009987      0.004955
      0.00000     -1.84805     -9.32335        -0.002279      0.007552      0.003721
      0.00000     -1.84805     -4.48962        -0.000233      0.003326     -0.000991
      0.00000     -1.84805    -18.99080         0.025917      0.073749      0.057933
     -1.27472    -10.93351     -7.27565        -0.006710      0.002029      0.003823
     -1.27472    -10.93351     -2.44193         0.004886     -0.001100     -0.004357
     -1.27472    -10.93351    -16.94310        -0.010938      0.078059      0.063956
     -1.27472    -10.93351    -12.10938         0.005529     -0.005961     -0.002368
      1.71747     -4.85456    -14.52624         0.007416     -0.009959     -0.002445
      1.71747     -4.85456     -9.69252         0.004427     -0.010785     -0.003305
      1.71747     -4.85456     -4.85879         0.006072     -0.009240     -0.002761
     -4.26690     -4.85456     -9.69252         0.011258     -0.014888     -0.004856
      1.71747     -7.30334    -14.52624         0.000352      0.000667     -0.001555
      1.71747     -7.30334     -9.69252         0.002119      0.003372     -0.000086
      1.71747     -7.30334     -4.85879         0.003113      0.003422     -0.000838
     -4.26690     -7.30334     -9.69252        -0.000666     -0.002254      0.002781
     -1.27472     -1.22439    -12.10938         0.010079      0.012893     -0.005359
     -1.27472     -1.22439     -7.27565         0.001476      0.006337     -0.000109
     -1.27472     -1.22439     -2.44193         0.010634      0.014797     -0.017005
     -1.27472     -1.22439    -16.94310         0.043238      0.065107      0.016586
     -4.41489      0.00000     -9.54795        -0.003369      0.051287      0.039472
      1.56948      0.00000    -14.38167         0.001843      0.004421     -0.019550
      1.56948      0.00000     -9.54795        -0.017346      0.002749     -0.001814
      1.56948      0.00000     -4.71422         0.000695      0.001681     -0.010921
     -1.42271     -6.07895    -16.79853        -0.002091     -0.005272     -0.007098
     -1.42271     -6.07895    -11.96481        -0.003743     -0.000946     -0.006999
     -1.42271     -6.07895     -7.13108        -0.006061     -0.001730     -0.006034
      4.56166     -6.07895    -11.96481        -0.004056     -0.002213     -0.007395
      2.99218     -9.83001    -14.38233         0.009819      0.003876      0.012281
      2.99218     -9.83001     -9.54860        -0.003753     -0.009835     -0.005499
     -2.99219     -9.83001    -14.38233        -0.006714      0.001409      0.005825
     -2.99219     -9.83001     -9.54860         0.015727      0.006860     -0.012956
     -0.00000     -3.75106    -11.96546         0.000741     -0.000322      0.002372
     -0.00000     -3.75106     -7.13174         0.001603      0.002004      0.000279
     -0.00000     -3.75106     -2.29801        -0.000983      0.010384      0.011039
     -0.00000     -3.75106    -16.79919        -0.005454      0.020995     -0.014236
      0.00000     -8.40684    -16.79919        -0.005458      0.037121      0.007383
      0.00000     -8.40684    -11.96546         0.000792      0.002370      0.002772
      0.00000     -8.40684     -7.13174         0.001602      0.000185      0.000738
      0.00000     -8.40684     -2.29801        -0.000920      0.001756     -0.003541
     -2.99218     -2.32789    -14.38233         0.000060      0.000037     -0.003112
     -2.99218     -2.32789     -9.54860        -0.016224      0.000188     -0.000157
      2.99219     -2.32789    -14.38233         0.003044     -0.002492      0.003172
      2.99219     -2.32789     -9.54860         0.027987      0.016767      0.007049
      0.00719    -12.14329    -17.96998        -0.326584     -0.580907     -0.412842
     -0.00000      0.00000    -13.14787        -0.009241     -0.031772      0.048118
     -0.00000      0.00000     -8.31415         0.027596     -0.022365      0.006789
      0.00000      0.00000     -3.48042        -0.009014     -0.031408      0.048109
      2.99218     -6.07895     -5.89729        -0.004890      0.025556      0.013980
     -2.99218     -6.07895    -10.73101        -0.004369      0.025521      0.013600
     -2.99218     -6.07895     -5.89729         0.004949      0.025639      0.019471
      2.99218     -6.07895    -10.73101         0.004444      0.025420      0.019960
 -----------------------------------------------------------------------------------
    total drift:                                0.000097      0.000856      0.002959
```

## Frequencies at the wave vectors that the supercell holds, in THz

(0.000, 0.000, 0.500): 0.62i 0.77 1.18 1.39 1.58 2.13 2.81 3.03 3.09 3.55 3.77 3.89 4.08 4.42 6.96 6.97 7.56 7.61 8.70 9.30 9.45 9.74 10.02 10.86 11.00 11.04 11.14 11.82 11.82 13.17 13.98 15.35 15.52

(0.500, 0.000, −0.250): 0.56 0.82 1.49 1.91 2.22 2.44 2.58 3.26 3.29 3.53 3.59 3.95 4.29 4.35 6.82 6.90 7.06 7.41 8.81 8.94 9.49 10.09 10.25 10.33 10.94 10.95 11.40 11.56 12.02 12.15 13.39 14.77 15.79

(−0.250, 0.500, −0.375): 0.75 1.05 1.64 1.67 1.86 2.30 2.40 2.72 3.19 3.70 3.83 3.89 4.06 4.31 6.79 6.98 7.40 7.43 8.83 8.95 9.42 9.86 10.19 10.30 10.83 11.11 11.31 11.95 12.34 12.43 13.36 15.31 15.45

Further known sources of error: the electrons' incomplete convergence; the form of the fit or interpolation; the phonons' missing dipole–dipole term.
